# More states and competing phases in DFT: AgB3PbF12

DFT here is VASP in r²SCAN+rVV10.

S10, as DFT relaxed it:
P-1; a 6.412, b 7.688, c 9.112, α 97.9, β 109.1, γ 103.0
Ag 2i 0.698 0.084 0.377
B 2i 0.244 0.425 0.599
B 2i 0.122 0.911 0.252
B 2i 0.631 0.252 0.029
Pb 2i 0.194 0.399 0.203
F 2i 0.916 0.546 0.337
F 2i 0.019 0.070 0.663
F 2i 0.525 0.700 0.908
F 2i 0.523 0.121 0.891
F 2i 0.300 0.846 0.345
F 2i 0.366 0.591 0.574
F 2i 0.208 0.808 0.855
F 2i 0.867 0.701 0.550
F 2i 0.772 0.917 0.770
F 2i 0.766 0.414 0.006
F 2i 0.408 0.358 0.699
F 2i 0.999 0.790 0.104
Ag has 9 F at 2.47–2.87 Å; B has 4 F at 1.36–1.43 Å; Pb has 10 F at 2.53–2.87 Å.

The relaxation of S10 on the coarser k-mesh, printed by the script:
step   energy/eV  volume/Å³  force/(eV/Å)  pressure/GPa  cycles
   1  -355.79004    418.548        0.3459         0.688       8
   2  -355.82139    410.223        0.3539         1.249      10
   3  -355.87543    404.326         0.125         0.459      12
   4  -355.88447    401.654        0.2497        -0.303      11
   5  -355.89084    403.421        0.0853        -0.225      12
   6  -355.89138    403.207        0.0847         -0.01      11
   7  -355.89471    402.226        0.0439        -0.031      11
   8  -355.89474    401.768        0.1013        -0.074      12
   9  -355.89605    402.561        0.0217        -0.068      13

VASP's OSZICAR for S10, on the final 4×3×3 k-mesh:
       N       E                     dE             d eps       ncg     rms          rms(c)
DAV:   1    -0.355914201275E+03   -0.35591E+03   -0.60315E+00  8576   0.184E+01    0.180E+00
DAV:   2    -0.355903520245E+03    0.10681E-01   -0.52669E-01 10280   0.517E+00    0.105E+00
DAV:   3    -0.355899643304E+03    0.38769E-02   -0.11086E-01 10320   0.183E+00    0.456E-01
DAV:   4    -0.355898107359E+03    0.15359E-02   -0.91746E-03 10144   0.749E-01    0.258E-01
DAV:   5    -0.355897953596E+03    0.15376E-03   -0.37683E-03  9944   0.422E-01    0.507E-02
DAV:   6    -0.355897970270E+03   -0.16674E-04   -0.31815E-04 10896   0.141E-01    0.301E-02
DAV:   7    -0.355897975719E+03   -0.54484E-05   -0.10628E-04  9632   0.671E-02    0.114E-02
DAV:   8    -0.355897977686E+03   -0.19672E-05   -0.95629E-06  5016   0.366E-02
   1 F= -.35589798E+03 E0= -.35589798E+03  d E =-.186857E-92

S28, as DFT relaxed it:
P1; a 6.447, b 7.474, c 9.252, α 98.1, β 109.0, γ 101.9
Ag 0.736 0.096 0.367
Ag 0.318 0.927 0.627
B 0.262 0.435 0.581
B 0.166 0.919 0.260
B 0.645 0.259 0.023
B 0.384 0.752 0.956
B 0.900 0.109 0.744
B 0.763 0.580 0.395
Pb 0.811 0.592 0.770
Pb 0.198 0.414 0.181
F 0.919 0.544 0.331
F 0.028 0.086 0.651
F 0.541 0.725 0.886
F 0.528 0.128 0.886
F 0.375 0.920 0.377
F 0.386 0.603 0.558
F 0.501 0.309 0.096
F 0.099 0.470 0.640
F 0.011 0.929 0.335
F 0.648 0.413 0.427
F 0.489 0.874 0.099
F 0.770 0.932 0.745
F 0.212 0.817 0.854
F 0.874 0.713 0.540
F 0.749 0.213 0.677
F 0.773 0.423 0.995
F 0.419 0.365 0.685
F 0.087 0.753 0.145
F 0.598 0.648 0.297
F 0.267 0.574 0.968
F 0.039 0.203 0.898
F 0.809 0.191 0.128
F 0.160 0.305 0.436
F 0.205 0.073 0.193
Ag has 8 F at 2.42–2.85 Å; B has 4 F at 1.36–1.43 Å; Pb has 11 F at 2.54–3.04 Å.

The relaxation of S28 on the coarser k-mesh, printed by the script:
step   energy/eV  volume/Å³  force/(eV/Å)  pressure/GPa  cycles
   1  -355.75696    417.765        0.3516         0.626       8
   2  -355.78588    409.458        0.3468         1.246      12
   3  -355.83284    405.001         0.132         0.411      11
   4  -355.83273    402.372        0.3568        -0.266      12
   5  -355.84672    405.498        0.1194        -0.279      11
   6  -355.84701    403.988        0.2461         -0.31      11
   7  -355.85461    403.492        0.1204        -0.039      10
   8  -355.85545    403.267        0.1256        -0.063      12
   9  -355.85703    403.309         0.097        -0.134      11
  10   -355.8571    401.202          0.18        -0.047      11
  11   -355.8593    402.059        0.0332        -0.002      11

VASP's OSZICAR for S28, on the final 4×3×3 k-mesh:
       N       E                     dE             d eps       ncg     rms          rms(c)
DAV:   1    -0.355882079770E+03   -0.35588E+03   -0.61562E+00  8540   0.185E+01    0.183E+00
DAV:   2    -0.355866711690E+03    0.15368E-01   -0.51373E-01 10124   0.528E+00    0.104E+00
DAV:   3    -0.355862614676E+03    0.40970E-02   -0.10621E-01  9964   0.179E+00    0.419E-01
DAV:   4    -0.355861676862E+03    0.93781E-03   -0.94142E-03  9964   0.778E-01    0.221E-01
DAV:   5    -0.355861710152E+03   -0.33290E-04   -0.24611E-03 10476   0.339E-01    0.440E-02
DAV:   6    -0.355861726840E+03   -0.16687E-04   -0.25581E-04 10620   0.120E-01    0.234E-02
DAV:   7    -0.355861733502E+03   -0.66624E-05   -0.60876E-05  7228   0.522E-02
   1 F= -.35586173E+03 E0= -.35586173E+03  d E =-.315432E-21

S30, as DFT relaxed it:
P-1; a 5.132, b 8.223, c 10.154, α 74.9, β 90.0, γ 90.0
Ag 2i 0.250 0.715 0.380
B 2i 0.250 0.742 0.040
B 2i 0.250 0.018 0.617
B 2i 0.250 0.495 0.702
Pb 2i 0.250 0.262 0.230
F 2i 0.525 0.452 0.379
F 2i 0.526 0.222 0.043
F 2i 0.525 0.987 0.302
F 2i 0.250 0.324 0.752
F 2i 0.025 0.778 0.958
F 2i 0.025 0.013 0.698
F 2i 0.250 0.568 0.108
F 2i 0.250 0.582 0.805
F 2i 0.750 0.164 0.866
F 2i 0.749 0.126 0.432
F 2i 0.026 0.548 0.621
F 2i 0.249 0.165 0.512
Ag has 8 F at 2.44–2.73 Å; B has 4 F at 1.36–1.42 Å; Pb has 10 F at 2.46–2.85 Å.

The relaxation of S30 on the coarser k-mesh, printed by the script:
step   energy/eV  volume/Å³  force/(eV/Å)  pressure/GPa  cycles
   1  -355.83748    421.524        0.3291          0.64      10
   2  -355.85013    413.146        0.3372           1.4      13
   3  -355.88815    413.729        0.0247         0.041      11

VASP's OSZICAR for S30, on the final 5×3×3 k-mesh:
       N       E                     dE             d eps       ncg     rms          rms(c)
DAV:   1    -0.355910440206E+03   -0.35591E+03   -0.62031E+00 10348   0.184E+01    0.183E+00
DAV:   2    -0.355895733049E+03    0.14707E-01   -0.55563E-01 12940   0.568E+00    0.105E+00
DAV:   3    -0.355890309985E+03    0.54231E-02   -0.11416E-01 12468   0.194E+00    0.435E-01
DAV:   4    -0.355888981352E+03    0.13286E-02   -0.11350E-02 11924   0.847E-01    0.216E-01
DAV:   5    -0.355888821355E+03    0.16000E-03   -0.24521E-03 13212   0.373E-01    0.477E-02
DAV:   6    -0.355888807216E+03    0.14139E-04   -0.53469E-04 12708   0.146E-01    0.279E-02
DAV:   7    -0.355888788380E+03    0.18836E-04   -0.12228E-04 10916   0.759E-02    0.132E-02
DAV:   8    -0.355888780138E+03    0.82421E-05   -0.41097E-05  8380   0.486E-02
   1 F= -.35588878E+03 E0= -.35588878E+03  d E =-.279393E-97

S21, as DFT relaxed it:
Cc; a 10.845, b 8.800, c 8.989, α 90.0, β 105.4, γ 90.0
Ag 4a 0.805 0.254 0.209
B 4a 0.106 0.565 0.707
B 4a 0.772 0.553 0.003
B 4a 0.438 0.529 0.526
Pb 4a 0.942 0.266 0.808
F 4a 0.041 0.882 0.106
F 4a 0.960 0.127 0.067
F 4a 0.997 0.415 0.261
F 4a 0.666 0.383 0.400
F 4a 0.079 0.602 0.551
F 4a 0.425 0.539 0.366
F 4a 0.135 0.407 0.726
F 4a 0.787 0.601 0.465
F 4a 0.328 0.577 0.564
F 4a 0.207 0.350 0.294
F 4a 0.760 0.559 0.154
F 4a 0.882 0.367 0.497
Ag has 8 F at 2.36–2.81 Å; B has 4 F at 1.38–1.43 Å; Pb has 12 F at 2.58–2.92 Å.

The relaxation of S21 on the coarser k-mesh, printed by the script:
step   energy/eV  volume/Å³  force/(eV/Å)  pressure/GPa  cycles
   1   -355.8268    421.992        0.3326         0.643       8
   2  -355.85233    413.606        0.3264          1.24      12
   3  -355.85168    411.394         0.416        -0.366      12
   4  -355.87205    415.605        0.1511        -0.457      13
   5  -355.87472    414.354        0.0722        -0.113      13
   6  -355.88191    413.367        0.0866         0.226      11
   7  -355.88452    413.671        0.0284          0.04      13

VASP's OSZICAR for S21, on the final 4×4×3 k-mesh:
       N       E                     dE             d eps       ncg     rms          rms(c)
DAV:   1    -0.355904107033E+03   -0.35590E+03   -0.61876E+00  7720   0.184E+01    0.184E+00
DAV:   2    -0.355888414601E+03    0.15692E-01   -0.52418E-01  9072   0.520E+00    0.106E+00
DAV:   3    -0.355885219326E+03    0.31953E-02   -0.11151E-01  8896   0.175E+00    0.448E-01
DAV:   4    -0.355883945129E+03    0.12742E-02   -0.91557E-03  9248   0.765E-01    0.236E-01
DAV:   5    -0.355884029557E+03   -0.84428E-04   -0.28439E-03  8864   0.358E-01    0.460E-02
DAV:   6    -0.355884012681E+03    0.16876E-04   -0.18171E-04  9472   0.112E-01    0.202E-02
DAV:   7    -0.355884031765E+03   -0.19084E-04   -0.40545E-05  5536   0.434E-02    0.667E-03
DAV:   8    -0.355884035804E+03   -0.40391E-05   -0.89338E-06  4488   0.313E-02
   1 F= -.35588404E+03 E0= -.35588404E+03  d E =-.106819E-20

S17, as DFT relaxed it:
P-1; a 6.707, b 7.270, c 9.410, α 107.7, β 96.7, γ 102.1
Ag 2i 0.182 0.358 0.417
B 2i 0.906 0.740 0.962
B 2i 0.213 0.874 0.448
B 2i 0.635 0.349 0.234
Pb 2i 0.549 0.215 0.841
F 2i 0.389 0.544 0.869
F 2i 0.194 0.189 0.918
F 2i 0.709 0.018 0.397
F 2i 0.548 0.145 0.149
F 2i 0.122 0.790 0.018
F 2i 0.259 0.999 0.361
F 2i 0.833 0.531 0.898
F 2i 0.315 0.720 0.401
F 2i 0.001 0.793 0.424
F 2i 0.867 0.823 0.851
F 2i 0.842 0.384 0.296
F 2i 0.529 0.416 0.351
Ag has 8 F at 2.41–2.83 Å; B has 4 F at 1.38–1.43 Å; Pb has 9 F at 2.45–2.78 Å.

The relaxation of S17 on the coarser k-mesh, printed by the script:
step   energy/eV  volume/Å³  force/(eV/Å)  pressure/GPa  cycles
   1  -355.69236    427.947        0.3325         0.651       8
   2  -355.71839    419.441        0.3348         1.177      11
   3  -355.75095    416.387        0.2528        -0.393      12
   4  -355.75942    419.288        0.0914         -0.17      11
   5  -355.76777    419.266        0.0402             0      11

VASP's OSZICAR for S17, on the final 4×4×3 k-mesh:
       N       E                     dE             d eps       ncg     rms          rms(c)
DAV:   1    -0.355784935877E+03   -0.35578E+03   -0.63413E+00 11824   0.186E+01    0.181E+00
DAV:   2    -0.355773376711E+03    0.11559E-01   -0.50046E-01 13896   0.517E+00    0.105E+00
DAV:   3    -0.355769929013E+03    0.34477E-02   -0.10536E-01 13632   0.177E+00    0.432E-01
DAV:   4    -0.355768750855E+03    0.11782E-02   -0.82615E-03 13688   0.702E-01    0.236E-01
DAV:   5    -0.355768639232E+03    0.11162E-03   -0.30114E-03 13816   0.377E-01    0.447E-02
DAV:   6    -0.355768637354E+03    0.18777E-05   -0.31090E-04 14648   0.127E-01    0.224E-02
DAV:   7    -0.355768641241E+03   -0.38867E-05   -0.57132E-05  9832   0.530E-02
   1 F= -.35576864E+03 E0= -.35576864E+03  d E =-.182990E-35

S19, as DFT relaxed it:
P-1; a 5.051, b 8.299, c 10.546, α 105.7, β 93.4, γ 92.8
Ag 2i 0.253 0.607 0.646
B 2i 0.211 0.815 0.984
B 2i 0.261 0.179 0.428
B 2i 0.785 0.362 0.708
Pb 2i 0.697 0.872 0.207
F 2i 0.981 0.888 0.641
F 2i 0.526 0.884 0.648
F 2i 0.709 0.032 0.920
F 2i 0.048 0.236 0.997
F 2i 0.389 0.697 0.998
F 2i 0.805 0.338 0.574
F 2i 0.003 0.532 0.220
F 2i 0.799 0.203 0.736
F 2i 0.539 0.422 0.747
F 2i 0.217 0.842 0.858
F 2i 0.277 0.354 0.447
F 2i 0.284 0.140 0.548
Ag has 9 F at 2.44–2.86 Å; B has 4 F at 1.38–1.43 Å; Pb has 10 F at 2.54–2.84 Å.

The relaxation of S19 on the coarser k-mesh, printed by the script:
step   energy/eV  volume/Å³  force/(eV/Å)  pressure/GPa  cycles
   1  -355.79754     432.56        0.3168         0.604      11
   2  -355.81624    423.961          0.33         1.236      13
   3  -355.84936    421.672        0.0592         0.033      14
   4  -355.85289    423.019        0.0521        -0.097      12
   5  -355.85473    423.763        0.0249        -0.091      13

VASP's OSZICAR for S19, on the final 5×3×3 k-mesh:
       N       E                     dE             d eps       ncg     rms          rms(c)
DAV:   1    -0.355873641322E+03   -0.35587E+03   -0.62794E+00 10364   0.185E+01    0.182E+00
DAV:   2    -0.355858889099E+03    0.14752E-01   -0.51462E-01 12148   0.520E+00    0.105E+00
DAV:   3    -0.355855716793E+03    0.31723E-02   -0.10521E-01 12044   0.176E+00    0.423E-01
DAV:   4    -0.355854869323E+03    0.84747E-03   -0.88651E-03 12268   0.738E-01    0.210E-01
DAV:   5    -0.355854935709E+03   -0.66385E-04   -0.21220E-03 12732   0.315E-01    0.420E-02
DAV:   6    -0.355854929034E+03    0.66743E-05   -0.25987E-04 12532   0.118E-01    0.176E-02
DAV:   7    -0.355854924252E+03    0.47825E-05   -0.28119E-05  6708   0.431E-02
   1 F= -.35585492E+03 E0= -.35585492E+03  d E =-.136084E-44

S20, as DFT relaxed it:
C2; a 18.051, b 4.527, c 10.316, α 90.0, β 95.9, γ 90.0
Ag 2b 0.000 0.958 0.500
Ag 2a 0.000 0.964 0.000
B 4c 0.552 0.967 0.274
B 4c 0.835 0.170 0.406
B 4c 0.653 0.058 0.982
Pb 4c 0.705 0.566 0.242
F 4c 0.999 0.624 0.805
F 4c 0.818 0.471 0.414
F 4c 0.672 0.033 0.854
F 4c 0.555 0.666 0.238
F 4c 0.841 0.043 0.531
F 4c 0.539 0.985 0.404
F 4c 0.899 0.120 0.348
F 4c 0.590 0.899 0.001
F 4c 0.642 0.358 0.012
F 4c 0.874 0.577 0.735
F 4c 0.715 0.958 0.068
F 4c 0.727 0.540 0.671
Ag has 6 or 10 F at 2.40–3.03 Å; B has 4 F at 1.37–1.44 Å; Pb has 10 F at 2.54–2.78 Å.

The relaxation of S20 on the coarser k-mesh, printed by the script:
step   energy/eV  volume/Å³  force/(eV/Å)  pressure/GPa  cycles
   1  -355.70965    435.196        0.3275         0.597       8
   2  -355.75634    426.549        0.3213         0.949      12
   3  -355.79207    417.687        0.1938        -0.107      12
   4  -355.79145     418.18          0.11         0.062      11
   5  -355.80374    420.682        0.0703         0.083      11
   6  -355.80523    419.548        0.0544        -0.044      11
   7   -355.8062    419.259        0.0172        -0.069      12

VASP's OSZICAR for S20, on the final 5×3×3 k-mesh:
       N       E                     dE             d eps       ncg     rms          rms(c)
DAV:   1    -0.355829902940E+03   -0.35583E+03   -0.62583E+00 10340   0.184E+01    0.183E+00
DAV:   2    -0.355811510478E+03    0.18392E-01   -0.50058E-01 12060   0.524E+00    0.105E+00
DAV:   3    -0.355808595289E+03    0.29152E-02   -0.10527E-01 11940   0.168E+00    0.423E-01
DAV:   4    -0.355807642934E+03    0.95236E-03   -0.89091E-03 12524   0.774E-01    0.206E-01
DAV:   5    -0.355807870112E+03   -0.22718E-03   -0.19908E-03 12268   0.296E-01    0.422E-02
DAV:   6    -0.355807896804E+03   -0.26692E-04   -0.17475E-04 12724   0.103E-01    0.158E-02
DAV:   7    -0.355807910094E+03   -0.13290E-04   -0.17344E-05  6196   0.301E-02    0.529E-03
DAV:   8    -0.355807911988E+03   -0.18939E-05   -0.70912E-06  5980   0.279E-02
   1 F= -.35580791E+03 E0= -.35580791E+03  d E =-.766242E-82

S22, as DFT relaxed it:
P1; a 5.056, b 8.291, c 10.468, α 106.3, β 94.8, γ 91.0
Ag 0.275 0.103 0.643
Ag 0.729 0.897 0.356
B 0.215 0.313 0.978
B 0.789 0.687 0.021
B 0.257 0.678 0.429
B 0.805 0.866 0.711
B 0.746 0.322 0.570
B 0.198 0.134 0.288
Pb 0.299 0.632 0.796
Pb 0.704 0.368 0.203
F 0.985 0.405 0.631
F 0.399 0.032 0.236
F 0.058 0.934 0.772
F 0.470 0.615 0.353
F 0.774 0.709 0.741
F 0.305 0.662 0.558
F 0.698 0.338 0.441
F 0.230 0.290 0.258
F 0.043 0.740 0.003
F 0.213 0.341 0.850
F 0.290 0.466 0.076
F 0.791 0.659 0.148
F 0.603 0.804 0.008
F 0.961 0.260 0.996
F 0.714 0.533 0.923
F 0.401 0.196 0.991
F 0.019 0.595 0.368
F 0.799 0.836 0.574
F 0.946 0.066 0.227
F 0.534 0.385 0.646
F 0.244 0.850 0.434
F 0.604 0.968 0.764
F 0.202 0.165 0.425
F 0.759 0.150 0.564
Ag has 9 F at 2.47–2.95 Å; B has 4 F at 1.38–1.43 Å; Pb has 10 F at 2.57–2.88 Å.

The relaxation of S22 on the coarser k-mesh, printed by the script:
step   energy/eV  volume/Å³  force/(eV/Å)  pressure/GPa  cycles
   1   -355.7737    434.018        0.3188         0.618       8
   2  -355.79725    425.392        0.3268         1.182      14
   3   -355.8318    422.981        0.0441        -0.007      11
   4  -355.83325    423.485        0.0882        -0.111      11
   5  -355.83897    423.884        0.0301        -0.088      11
   6  -355.84105    422.364        0.0324        -0.011      12
   7  -355.84485    420.509         0.037         -0.03      12
   8  -355.84711    419.143        0.0911        -0.122      12
   9  -355.84834    419.354        0.0425        -0.106      11
  10  -355.84928    419.551        0.0464        -0.074      13
  11  -355.85085    418.902        0.0557         -0.08      13
  12  -355.85134    418.517        0.0458        -0.029      13
  13   -355.8516    419.256        0.0317        -0.014      13

VASP's OSZICAR for S22, on the final 5×3×3 k-mesh:
       N       E                     dE             d eps       ncg     rms          rms(c)
DAV:   1    -0.355871705642E+03   -0.35587E+03   -0.62842E+00 10380   0.186E+01    0.183E+00
DAV:   2    -0.355856368292E+03    0.15337E-01   -0.51209E-01 12124   0.522E+00    0.105E+00
DAV:   3    -0.355853040873E+03    0.33274E-02   -0.10457E-01 12148   0.174E+00    0.417E-01
DAV:   4    -0.355852199908E+03    0.84096E-03   -0.88021E-03 12164   0.747E-01    0.206E-01
DAV:   5    -0.355852239563E+03   -0.39655E-04   -0.20943E-03 12868   0.313E-01    0.422E-02
DAV:   6    -0.355852235030E+03    0.45328E-05   -0.25670E-04 12412   0.120E-01    0.171E-02
DAV:   7    -0.355852232097E+03    0.29327E-05   -0.29544E-05  6828   0.418E-02
   1 F= -.35585223E+03 E0= -.35585223E+03  d E =-.123851E-56

S7, as DFT relaxed it:
P1; a 5.068, b 8.471, c 10.084, α 74.2, β 88.5, γ 88.6
Ag 0.772 0.779 0.624
Ag 0.226 0.222 0.376
B 0.767 0.770 0.965
B 0.230 0.231 0.037
B 0.739 0.494 0.372
B 0.259 0.506 0.629
B 0.255 0.995 0.694
B 0.743 0.006 0.307
Pb 0.237 0.766 0.236
Pb 0.761 0.234 0.765
F 0.215 0.636 0.513
F 0.499 0.527 0.689
F 0.952 0.502 0.278
F 0.047 0.499 0.723
F 0.422 0.281 0.931
F 0.979 0.244 0.978
F 0.019 0.757 0.024
F 0.576 0.718 0.070
F 0.494 0.051 0.624
F 0.040 0.060 0.606
F 0.959 0.940 0.394
F 0.769 0.941 0.193
F 0.226 0.058 0.808
F 0.250 0.826 0.728
F 0.723 0.644 0.405
F 0.505 0.950 0.379
F 0.717 0.937 0.896
F 0.756 0.676 0.873
F 0.279 0.064 0.108
F 0.241 0.326 0.127
F 0.748 0.174 0.272
F 0.785 0.363 0.488
F 0.276 0.355 0.597
F 0.500 0.473 0.313
Ag has 11 F at 2.42–2.88 Å; B has 4 F at 1.37–1.43 Å; Pb has 9 F at 2.46–2.79 Å.

The relaxation of S7 on the coarser k-mesh, printed by the script:
step   energy/eV  volume/Å³  force/(eV/Å)  pressure/GPa  cycles
   1  -355.70852    451.763        0.3335         0.665      10
   2  -355.74832    442.781        0.3355         1.036      16
   3  -355.80174     434.49         0.237         0.586      15
   4  -355.83055    428.692         0.104         0.135      16
   5  -355.83906    425.131        0.3359        -0.377      15
   6  -355.85144    427.434        0.1399        -0.276      12
   7  -355.84678     426.27         0.291        -0.337      11
   8  -355.86702    423.257        0.1296         0.003      11
   9  -355.86289    421.903        0.3567        -0.088      12
  10  -355.87172    424.104        0.2116         -0.13      11
  11  -355.86905     422.82        0.3359        -0.299      14
  12  -355.87519    420.279        0.2019         0.001      10
  13  -355.87053    420.029        0.3836        -0.005      11
  14  -355.87383    422.929        0.1406        -0.146      11
  15  -355.87812    421.839        0.1027        -0.104      11
  16  -355.88049    420.095        0.1665        -0.101      14
  17   -355.8793    418.446        0.2572        -0.125      12
  18    -355.882    418.299        0.0753         0.017      12
  19  -355.88222    419.094         0.098        -0.011      12
  20  -355.88343    418.708        0.1625        -0.165      12
  21  -355.88357    418.595        0.0749        -0.011      12
  22  -355.88468    418.194        0.0435        -0.052      12
  23  -355.88294     416.86         0.158        -0.119      10
  24  -355.88559    417.121        0.0499        -0.049      12
  25  -355.88574    416.474        0.1126        -0.164      11
  26  -355.88656    416.314        0.0378        -0.107      12

VASP's OSZICAR for S7, on the final 5×3×3 k-mesh:
       N       E                     dE             d eps       ncg     rms          rms(c)
DAV:   1    -0.355904261153E+03   -0.35590E+03   -0.62774E+00 10340   0.186E+01    0.183E+00
DAV:   2    -0.355891089678E+03    0.13171E-01   -0.54489E-01 12836   0.554E+00    0.106E+00
DAV:   3    -0.355886066932E+03    0.50227E-02   -0.11052E-01 12556   0.192E+00    0.433E-01
DAV:   4    -0.355884987799E+03    0.10791E-02   -0.10540E-02 11892   0.800E-01    0.221E-01
DAV:   5    -0.355884747049E+03    0.24075E-03   -0.25717E-03 12948   0.374E-01    0.463E-02
DAV:   6    -0.355884740803E+03    0.62454E-05   -0.48035E-04 13028   0.141E-01    0.290E-02
DAV:   7    -0.355884725954E+03    0.14849E-04   -0.14515E-04 11028   0.815E-02    0.151E-02
DAV:   8    -0.355884730183E+03   -0.42291E-05   -0.37261E-05  8244   0.499E-02
   1 F= -.35588473E+03 E0= -.35588473E+03  d E =-.401733E-26

S8, as DFT relaxed it:
P1; a 5.079, b 8.416, c 10.100, α 74.2, β 88.4, γ 88.8
Ag 0.785 0.778 0.120
Ag 0.241 0.218 0.871
B 0.784 0.764 0.459
B 0.243 0.232 0.533
B 0.754 0.490 0.870
B 0.273 0.506 0.122
B 0.273 0.992 0.191
B 0.753 0.004 0.801
Pb 0.254 0.764 0.730
Pb 0.773 0.232 0.261
F 0.234 0.642 0.008
F 0.512 0.522 0.184
F 0.968 0.498 0.776
F 0.060 0.497 0.215
F 0.440 0.282 0.430
F 0.995 0.244 0.471
F 0.032 0.753 0.520
F 0.587 0.714 0.562
F 0.509 0.049 0.117
F 0.056 0.053 0.105
F 0.972 0.943 0.886
F 0.777 0.934 0.689
F 0.248 0.062 0.302
F 0.272 0.823 0.230
F 0.742 0.638 0.907
F 0.518 0.946 0.875
F 0.737 0.932 0.387
F 0.780 0.668 0.369
F 0.289 0.065 0.605
F 0.248 0.329 0.623
F 0.754 0.173 0.761
F 0.793 0.355 0.983
F 0.285 0.358 0.084
F 0.516 0.474 0.808
Ag has 11 F at 2.43–2.87 Å; B has 4 F at 1.37–1.42 Å; Pb has 9 F at 2.46–2.81 Å.

The relaxation of S8 on the coarser k-mesh, printed by the script:
step   energy/eV  volume/Å³  force/(eV/Å)  pressure/GPa  cycles
   1  -355.66676    456.611         0.326         0.664      11
   2  -355.70784    447.534        0.3297         1.019      12
   3  -355.76196    438.879        0.2348         0.559      14
   4  -355.79073    433.308        0.1488         0.195      16
   5  -355.80682    429.628         0.392        -0.335      16
   6  -355.81691    430.613        0.2756        -0.603      14
   7  -355.83646    429.553        0.1991        -0.372      12
   8  -355.83411    423.914        0.5765        -0.272      16
   9  -355.84768    422.849        0.2783         0.338      11
  10  -355.85068    421.836        0.5053        -0.225      12
  11   -355.8556    425.929        0.3359        -0.354      14
  12  -355.85452    422.605        0.4038        -0.169      14
  13  -355.85897    420.108        0.2201         0.009      15
  14  -355.86237    421.578        0.2585         0.192      12
  15  -355.85471     421.92        0.3921        -0.329      12
  16  -355.86385    422.138        0.2989        -0.062      11
  17  -355.86043    420.477        0.4457        -0.188      11
  18  -355.86632     420.69        0.2447         0.033      13
  19  -355.86466    420.106        0.3438        -0.102      12
  20  -355.86792    421.256        0.1984         0.053      11
  21  -355.86981    419.636        0.3056        -0.256      12
  22   -355.8717    420.352        0.1735         0.004      11
  23  -355.87525    419.084         0.147        -0.007      13
  24   -355.8769    419.298        0.1762        -0.018      12
  25   -355.8769    419.403        0.2264        -0.134      11
  26  -355.87829     418.53        0.1063        -0.058      12
  27  -355.88039    419.266        0.0791         0.028      11
  28   -355.8815    418.877        0.1199        -0.157      13
  29  -355.88259    418.316        0.0755        -0.049      13
  30  -355.88334    417.886        0.0524        -0.013      12
  31  -355.88437    417.583        0.0509        -0.048      12
  32  -355.88101    414.952         0.299        -0.411      14
  33  -355.88645    416.849        0.0653         0.001      11
  34   -355.8875    415.456         0.067        -0.097      11
  35  -355.88758    415.014        0.1087        -0.199      11
  36  -355.88798    415.954        0.0539        -0.044      11
  37  -355.88857    415.004        0.0501        -0.013      12
  38  -355.88921    415.217        0.0323        -0.074      12

VASP's OSZICAR for S8, on the final 5×3×3 k-mesh:
       N       E                     dE             d eps       ncg     rms          rms(c)
DAV:   1    -0.355910256851E+03   -0.35591E+03   -0.62534E+00 10404   0.185E+01    0.182E+00
DAV:   2    -0.355897219533E+03    0.13037E-01   -0.54228E-01 12876   0.553E+00    0.105E+00
DAV:   3    -0.355892152192E+03    0.50673E-02   -0.11158E-01 12532   0.193E+00    0.436E-01
DAV:   4    -0.355890859782E+03    0.12924E-02   -0.10640E-02 11924   0.810E-01    0.224E-01
DAV:   5    -0.355890680962E+03    0.17882E-03   -0.26496E-03 12860   0.383E-01    0.468E-02
DAV:   6    -0.355890685594E+03   -0.46324E-05   -0.50477E-04 12956   0.145E-01    0.304E-02
DAV:   7    -0.355890676569E+03    0.90250E-05   -0.15391E-04 11060   0.842E-02    0.149E-02
DAV:   8    -0.355890674044E+03    0.25253E-05   -0.35207E-05  8172   0.488E-02
   1 F= -.35589067E+03 E0= -.35589067E+03  d E =-.140480E-24

S18, as DFT relaxed it:
P1; a 4.464, b 9.503, c 10.394, α 83.0, β 86.3, γ 78.9
Ag 0.493 0.489 0.662
Ag 0.556 0.496 0.167
B 0.835 0.605 0.885
B 0.020 0.395 0.430
B 0.881 0.808 0.184
B 0.204 0.191 0.136
B 0.242 0.834 0.560
B 0.812 0.165 0.762
Pb 0.299 0.899 0.913
Pb 0.745 0.096 0.409
F 0.918 0.246 0.198
F 0.374 0.096 0.232
F 0.722 0.898 0.082
F 0.164 0.742 0.127
F 0.127 0.469 0.319
F 0.711 0.386 0.417
F 0.956 0.535 0.999
F 0.514 0.612 0.892
F 0.923 0.861 0.567
F 0.363 0.706 0.512
F 0.690 0.288 0.819
F 0.131 0.140 0.755
F 0.327 0.952 0.476
F 0.354 0.835 0.683
F 0.731 0.041 0.838
F 0.699 0.176 0.638
F 0.878 0.751 0.870
F 0.963 0.540 0.777
F 0.187 0.250 0.445
F 0.043 0.459 0.541
F 0.716 0.707 0.240
F 0.944 0.894 0.276
F 0.354 0.300 0.087
F 0.146 0.112 0.038
Ag has 7 or 8 F at 2.42–2.88 Å; B has 4 F at 1.37–1.44 Å; Pb has 10 F at 2.49–2.78 Å.

The relaxation of S18 on the coarser k-mesh, printed by the script:
step   energy/eV  volume/Å³  force/(eV/Å)  pressure/GPa  cycles
   1  -355.62738    443.376         0.323         0.615       8
   2  -355.66109    434.567        0.3337         1.056      13
   3  -355.68909    425.679        0.3654        -0.108      12
   4  -355.69372     429.32        0.2733        -0.289      11
   5  -355.70223    431.559        0.1905         0.098      11
   6  -355.70699    429.859        0.0851        -0.015      11
   7  -355.71031    428.351        0.0889        -0.043      12
   8  -355.71075     429.16        0.0369        -0.068      11

VASP's OSZICAR for S18, on the final 5×3×3 k-mesh:
       N       E                     dE             d eps       ncg     rms          rms(c)
DAV:   1    -0.355733317927E+03   -0.35573E+03   -0.63532E+00 10372   0.185E+01    0.184E+00
DAV:   2    -0.355715227938E+03    0.18090E-01   -0.50510E-01 12252   0.526E+00    0.105E+00
DAV:   3    -0.355712036541E+03    0.31914E-02   -0.11006E-01 11956   0.175E+00    0.437E-01
DAV:   4    -0.355710835933E+03    0.12006E-02   -0.87821E-03 12268   0.741E-01    0.229E-01
DAV:   5    -0.355710963785E+03   -0.12785E-03   -0.25935E-03 12084   0.358E-01    0.438E-02
DAV:   6    -0.355710991557E+03   -0.27773E-04   -0.26102E-04 13044   0.118E-01    0.201E-02
DAV:   7    -0.355710999940E+03   -0.83828E-05   -0.37241E-05  7412   0.463E-02
   1 F= -.35571100E+03 E0= -.35571100E+03  d E =-.386078-117

S24, as DFT relaxed it:
P-1; a 4.465, b 9.429, c 10.426, α 84.0, β 88.0, γ 78.2
Ag 1g 0.000 0.500 0.500
Ag 1c 0.000 0.500 0.000
B 2i 0.500 0.404 0.270
B 2i 0.947 0.835 0.398
B 2i 0.661 0.188 0.980
Pb 2i 0.230 0.103 0.249
F 2i 0.812 0.603 0.739
F 2i 0.406 0.894 0.116
F 2i 0.179 0.176 0.476
F 2i 0.540 0.473 0.377
F 2i 0.942 0.711 0.341
F 2i 0.380 0.252 0.038
F 2i 0.596 0.473 0.157
F 2i 0.242 0.863 0.403
F 2i 0.819 0.291 0.929
F 2i 0.226 0.039 0.675
F 2i 0.171 0.906 0.921
F 2i 0.666 0.256 0.287
Ag has 8 F at 2.43–2.89 Å; B has 4 F at 1.37–1.44 Å; Pb has 10 F at 2.50–2.76 Å.

The relaxation of S24 on the coarser k-mesh, printed by the script:
step   energy/eV  volume/Å³  force/(eV/Å)  pressure/GPa  cycles
   1   -355.6155    443.083        0.3377         0.582      10
   2  -355.64858     434.28        0.3459         1.036      13
   3  -355.67416    426.004        0.4146        -0.274      13
   4  -355.68084    428.053        0.2124        -0.267      11
   5  -355.69503     430.42        0.1363         0.235      12
   6  -355.69796    429.886        0.0972        -0.162      13
   7  -355.70123    428.166        0.0475         -0.06      12
   8  -355.69983    427.213         0.033         0.005      12

VASP's OSZICAR for S24, on the final 5×3×3 k-mesh:
       N       E                     dE             d eps       ncg     rms          rms(c)
DAV:   1    -0.355723064618E+03   -0.35572E+03   -0.63260E+00 10340   0.184E+01    0.183E+00
DAV:   2    -0.355705811132E+03    0.17253E-01   -0.50844E-01 12276   0.528E+00    0.105E+00
DAV:   3    -0.355702812960E+03    0.29982E-02   -0.10934E-01 11836   0.173E+00    0.437E-01
DAV:   4    -0.355701626953E+03    0.11860E-02   -0.87600E-03 12468   0.746E-01    0.227E-01
DAV:   5    -0.355701751446E+03   -0.12449E-03   -0.26350E-03 11980   0.352E-01    0.453E-02
DAV:   6    -0.355701763106E+03   -0.11660E-04   -0.23652E-04 13012   0.117E-01    0.193E-02
DAV:   7    -0.355701776062E+03   -0.12955E-04   -0.30030E-05  6876   0.393E-02    0.688E-03
DAV:   8    -0.355701777156E+03   -0.10943E-05   -0.11069E-05  5980   0.355E-02
   1 F= -.35570178E+03 E0= -.35570178E+03  d E =-.525314E-76
